# A molecule's splitting by DFT for S1: In2Ni3Si3

Its self-consistent runs, the preliminary ones and those for corrections included. Energies and band edges depend on the program, functional, cutoff and k-points. A gap that is reported also takes in k-points off these meshes
| Program | Functional | Cutoff (eV) | Cell | Å³/atom | k-points | Energy (eV) | Band edges on its mesh (eV) | Pressure (GPa) | Largest force (eV/Å) |
| --- | --- | --- | --- | --- | --- | --- | --- | --- | --- |
| Our DFT code | r2scan | 500 | Ni12In8Si12 | 15.059 | 13 | −122716.00786 |  | 1.189 | 0.0705 |
| Our DFT code | r2scan | 500 | Ni12In8Si12 | 15.239 | 42 | −122716.09877 |  | 0.012 | 0.0057 |
| Our DFT code | r2scan | 500 | Ni12In8Si12 | 15.239 | 98 | −122716.09530 |  | 0.020 | 0.0298 |
| Our DFT code | r2scan | 500 | In8Si12Ni12 | 22.111 | 42 | −122715.17299 |  | −0.573 | 0.2450 |
| Our DFT code | r2scan | 500 | In8Si12Ni12 | 22.111 | 42 | −122715.18937 |  | −0.641 | 0.2463 |
| Our DFT code | r2scan | 500 | O1H2 | 650.000 | 1 | −600.36901 | −7.5530 −0.3188 | −0.000 | 0.0027 |
| Our DFT code | r2scan | 500 | In16Si24Ni24O1H2 | 21.120 | 13 | −246029.71116 |  | −0.452 | 0.2422 |
| Our DFT code | r2scan | 500 | In16Si24Ni24 | 22.111 | 13 | −245430.43721 |  | −0.615 | 0.2379 |
| Our DFT code | r2scan | 500 | In16Si24Ni24O1H2 | 21.120 | 13 | −246029.77769 |  | −0.324 | 0.3653 |
| Our DFT code | r2scan | 500 | In16Si24Ni24 | 22.111 | 13 | −245430.39831 |  | −0.550 | 0.2369 |
| Our DFT code | r2scan | 500 | In16Si24Ni24O1H2 | 21.120 | 13 | −246029.79929 |  | −0.388 | 0.2655 |
| Our DFT code | r2scan | 500 | In16Si24Ni24O1H2 | 21.120 | 13 | −246029.76980 |  | −0.310 | 0.3397 |
| Our DFT code | r2scan | 500 | In16Si24Ni24O1H2 | 21.120 | 13 | −246029.67130 |  | −0.338 | 0.2913 |
| Our DFT code | r2scan | 500 | In16Si24Ni24O1H2 | 21.120 | 13 | −246029.64517 |  | −0.337 | 0.2727 |
| Our DFT code | r2scan | 500 | In16Si24Ni24O1H2 | 21.120 | 13 | −246029.82831 |  | −0.450 | 0.5446 |
| Our DFT code | r2scan | 500 | In16Si24Ni24O1H2 | 21.120 | 13 | −246029.83390 |  | −0.386 | 0.4049 |
| Our DFT code | r2scan | 500 | In16Si24Ni24O1H2 | 21.120 | 13 | −246029.83723 |  | −0.391 | 0.2474 |
| Our DFT code | r2scan | 500 | In16Si24Ni24O1H2 | 21.120 | 13 | −246029.83868 |  | −0.397 | 0.2470 |
| Our DFT code | r2scan | 500 | In16Si24Ni24O1H2 | 21.120 | 13 | −246029.83914 |  | −0.397 | 0.2471 |
| Our DFT code | r2scan | 500 | In16Si24Ni24O1H2 | 21.120 | 13 | −246029.87019 |  | −0.389 | 0.3151 |
| Our DFT code | r2scan | 500 | In16Si24Ni24O1H2 | 21.120 | 13 | −246029.86048 |  | −0.360 | 0.3869 |
| Our DFT code | r2scan | 500 | In16Si24Ni24O1H2 | 21.120 | 13 | −246030.03221 |  | −0.307 | 0.3703 |
| Our DFT code | r2scan | 500 | In16Si24Ni24O1H2 | 21.120 | 13 | −246030.16518 |  | −0.304 | 0.2976 |
| Our DFT code | r2scan | 500 | In16Si24Ni24O1H2 | 21.120 | 13 | −246029.79723 |  | −0.293 | 0.3423 |
| Our DFT code | r2scan | 500 | In16Si24Ni24O1H2 | 21.120 | 13 | −246029.80170 |  | −0.275 | 0.3436 |
| Our DFT code | r2scan | 500 | In16Si24Ni24O1H2 | 21.120 | 13 | −246029.82649 |  | −0.265 | 0.3468 |
| Our DFT code | r2scan | 500 | In16Si24Ni24O1H2 | 21.120 | 13 | −246029.95531 |  | −0.291 | 0.3371 |
| Our DFT code | r2scan | 500 | In16Si24Ni24O1H2 | 21.120 | 13 | −246030.08021 |  | −0.294 | 0.2340 |
| Our DFT code | r2scan | 500 | In16Si24Ni24O1H2 | 21.120 | 13 | −246030.10888 |  | −0.325 | 0.2303 |
| Our DFT code | r2scan | 500 | In16Si24Ni24O1H2 | 21.120 | 13 | −246029.78700 |  | −0.288 | 0.3034 |
| Our DFT code | r2scan | 500 | In16Si24Ni24O1H2 | 21.120 | 13 | −246029.81483 |  | −0.271 | 0.3019 |
| Our DFT code | r2scan | 500 | In16Si24Ni24O1H2 | 21.120 | 13 | −246029.99042 |  | −0.269 | 0.2909 |
| Our DFT code | r2scan | 500 | In16Si24Ni24O1H2 | 21.120 | 13 | −246030.07554 |  | −0.267 | 0.2304 |
| Our DFT code | r2scan | 500 | In16Si24Ni24O1H2 | 21.120 | 13 | −246030.08332 |  | −0.293 | 0.2304 |
| Our DFT code | r2scan | 500 | In16Si24Ni24O1H2 | 21.120 | 13 | −246030.83301 |  | −0.568 | 0.2321 |
| Our DFT code | r2scan | 500 | In16Si24Ni24O1H2 | 21.120 | 13 | −246030.84493 |  | −0.568 | 0.2406 |
| Our DFT code | r2scan | 500 | In16Si24Ni24O1H2 | 21.120 | 13 | −246030.85739 |  | −0.565 | 0.2379 |
| Our DFT code | r2scan | 500 | In16Si24Ni24O1H2 | 21.120 | 13 | −246030.86958 |  | −0.563 | 0.2335 |
| Our DFT code | r2scan | 500 | In16Si24Ni24O1H2 | 21.120 | 13 | −246030.88759 |  | −0.553 | 0.2303 |
| Our DFT code | r2scan | 500 | In16Si24Ni24O1H2 | 21.120 | 13 | −246030.90683 |  | −0.553 | 0.2554 |
| Our DFT code | r2scan | 500 | In16Si24Ni24O1H2 | 21.120 | 13 | −246030.92374 |  | −0.532 | 0.2881 |
| Our DFT code | r2scan | 500 | In16Si24Ni24O1H2 | 21.120 | 13 | −246030.94091 |  | −0.505 | 0.3278 |
| Our DFT code | r2scan | 500 | In16Si24Ni24O1H2 | 21.120 | 13 | −246030.94814 |  | −0.458 | 0.3343 |
| Our DFT code | r2scan | 500 | In16Si24Ni24O1H2 | 21.120 | 13 | −246030.94183 |  | −0.402 | 0.3216 |
| Our DFT code | r2scan | 500 | In16Si24Ni24O1H2 | 21.120 | 13 | −246030.95913 |  | −0.402 | 0.3061 |
| Our DFT code | r2scan | 500 | In16Si24Ni24O1H2 | 21.120 | 13 | −246030.93282 |  | −0.381 | 0.3078 |
| Our DFT code | r2scan | 500 | In16Si24Ni24O1H2 | 21.120 | 13 | −246030.94442 |  | −0.535 | 0.2305 |
| Our DFT code | r2scan | 500 | In16Si24Ni24O1H2 | 21.120 | 13 | −246030.86908 |  | −0.558 | 0.2558 |
| Our DFT code | r2scan | 500 | In16Si24Ni24O1H2 | 21.120 | 13 | −246030.98158 |  | −0.433 | 0.3182 |
| Our DFT code | r2scan | 500 | In16Si24Ni24O1H2 | 21.120 | 13 | −246030.98171 |  | −0.434 | 0.3177 |
| Our DFT code | r2scan | 500 | In16Si24Ni24O1H2 | 21.120 | 13 | −246030.61957 |  | −0.148 | 0.3470 |
| Our DFT code | r2scan | 500 | In16Si24Ni24O1H2 | 21.120 | 25 | −246029.81635 |  | −0.394 | 0.2648 |
| Our DFT code | r2scan | 500 | In16Si24Ni24 | 22.111 | 25 | −245430.37827 |  | −0.556 | 0.2599 |
| Our DFT code | r2scan | 500 | In16Si24Ni24O1H2 | 21.120 | 25 | −246030.96073 |  | −0.436 | 0.3262 |
| Our DFT code | r2scan | 500 | In16Si24Ni24 | 22.111 | 13 | −245430.39975 |  | −0.517 | 0.2535 |
| Our DFT code | r2scan | 500 | In16Si24Ni24O1H2 | 21.120 | 25 | −246030.57960 |  | −0.145 | 0.3543 |
